# Thermal conductivity of the lattice: In2Ni3Si3, polymorph S21

The nominal charges in In2Ni3Si3 are In +3, Ni +2 and Si -4.

Thermal conductivity of the lattice of polymorph S21, from three-phonon and isotope scattering in the learned potential (phono3py, relaxation times, with the terms between branches)
| T (K) | Mean over directions (W/(m K)) | Share from coherence between branches |
| --- | --- | --- |
| 100 | 0.979 | 25% |
| 200 | 0.802 | 47% |
| 300 | 0.715 | 58% |
| 600 | 0.602 | 74% |
| 900 | 0.552 | 81% |

At 300 K, in W/(m K)
| Mean | Error bar | Along a | Along b | Along c | Mean with 30 nm grains |
| --- | --- | --- | --- | --- | --- |
| 0.72 | ±0.13 | 0.732 | 0.893 | 0.518 | 0.675 |

Sources of the error bar of S21, added in quadrature
| Source | Arithmetic | Change (W/(m K)) |
| --- | --- | --- |
| Mesh, carried on to an endless one | (0.715 − 0.658)/(∛(90/30) − 1) | 0.129 |
| Range of the constants | 0.659 − 0.658 | 0.001 |

Diffusivity κ/C and effusivity √(κC) of S21, from the mean conductivity and the harmonic heat capacity
| T (K) | κ (W/(m K)) | C (MJ/(m³ K)) | Diffusivity (mm²/s) | Effusivity (W √s/(m² K)) |
| --- | --- | --- | --- | --- |
| 100 | 0.979 | 1.50 | 0.654 | 1210 |
| 300 | 0.715 | 2.49 | 0.287 | 1330 |
| 600 | 0.602 | 2.67 | 0.226 | 1270 |

The modes of S21 at 300 K, with medians weighted by the heat carried as particles
| Median frequency (THz) | Speed (km/s) | Lifetime (ps) | Mean free path (nm) |
| --- | --- | --- | --- |
| 3.2 | 1.12 | 0.94 | 1.1 |

Anharmonicity of S21
| T (K) | Width ÷ frequency, capped at 100%, mean by heat capacity | Heat capacity in overdamped modes | Anharmonic share of the rms force |
| --- | --- | --- | --- |
| 100 | 2.2% | 0.1% | 18% |
| 300 | 5.7% | 0.1% | 27% |
| 600 | 11.1% | 0.2% | 40% |

Limits and warnings
The bar is the mean's alone, and covers the mesh and the range of the third-order constants, but those constants weren't tested against DFT for S21. It doesn't cover the harmonic supercell's size, four-phonon scattering, the shift of frequencies with temperature or defects, which may matter more.
This is the lattice's part alone. If it is a metal, as in the DFT that relaxed it, the electrons carry heat too and scatter the phonons, and both are left out.
With the force constants interpolated between the supercell's own wave vectors, S21 has imaginary modes down to 0.56i THz, which are left out of any sum that meets them. At q = (1/2, 1/2, 0) in the conventional cell's reciprocal axes, interpolation gives 0.56i THz, and a supercell that holds that wave vector gives 0.58i THz. So the structure may distort when cold, and values that hang on the lowest modes are unsure.
The potential has no spins, so magnetic order, its heat capacity and its coupling to the lattice are left out.
In S21 40% of the rms force at 600 K isn't harmonic, so its values at that temperature and above are rough.
No separate long-range electric term is added to the phonons, so the splitting of longitudinal from transverse optical modes is missing at Γ and rough near it.
The values are for a perfect crystal, and assume that the phase survives at each temperature.

Wall time and hardware
The test of anharmonicity, the third-order constants and phono3py's three runs, in the learned potential, for S21 (64 atoms in the cell): 5,207 s on one H100 and 20 CPU cores, both shared with up to five other calculations.


The mesh misses the longest sound waves, which its part of the bar doesn't cover. In other structures that left the conductivity
  too low as a rule, most of all when cold. The Lorentzian lines also overstate the terms between branches, by up to 2% of the
  mean at 300 K in a rough test with damped oscillators, and by more when hot.